# Local structure and the atoms' vibrations: Ga2Ir3Pb3O12, polymorph F3

The nominal charges in Ga2Ir3Pb3O12 are Ga +3, Ir +4, Pb +2 and O -2.

Local structure and the atoms' vibrations of polymorph F3: near contacts, from the learned potential's harmonic phonons
Polymorph F3's values are those of ordering F3-1 (Cm, 20 atoms) alone. It stands for 100% of the weight at 300 K, which is its own and that of any other orderings that weren't calculated and are assigned to it. It is periodic, so disorder among the sites isn't included.
| Pair | Contacts in the primitive cell | Mean length (Å) | Static variance (Å²) | Thermal σ² at 20 K (Å²) | At 300 K | Range of lengths (Å) | Range of σ² at 300 K |
| --- | --- | --- | --- | --- | --- | --- | --- |
| Ga–O | 10 | 1.952 | 0.0139 | 0.0029 | 0.0046 | 1.829 to 2.152 | 0.0024 to 0.0095 |
| Ir–O | 18 | 2.011 | 0.0006 | 0.0022 | 0.0027 | 1.971 to 2.049 | 0.0023 to 0.0030 |
| Pb–O | 17 | 2.522 | 0.0499 | 0.0038 | 0.0102 | 2.207 to 2.863 | 0.0041 to 0.0174 |

The atoms' vibrations in F3, where β is the reduced partition function ratio for a nominal isotope one unit heavier than the element's mean mass
| Element | Kinetic energy at 300 K (meV) | Mean force constant (N/m) | 1000 ln β per mass unit at 300 K | At 600 K |
| --- | --- | --- | --- | --- |
| O | 54.55 | 223 | 35.88 | 9.70 |
| Ga | 43.76 | 294 | 2.72 | 0.71 |
| Ir | 42.69 | 633 | 0.78 | 0.20 |
| Pb | 39.53 | 126 | 0.14 | 0.04 |

Limits and warnings
The motion is harmonic, so the peaks are symmetric. These values have no error bar of their own.
The potential has no spins, so magnetic order, its heat capacity and its coupling to the lattice are left out.
For Pb in F3 43% of the rms force isn't harmonic at 600 K, so that element's motion is rough from there.
No separate long-range electric term is added to the phonons, so the splitting of longitudinal from transverse optical modes is missing at Γ and rough near it.
Neutrons are strongly absorbed by natural Ir, and that absorption is left out.

Wall time and hardware
The phonons, the pair distributions and the neutron spectra together, in the learned potential, for F3 (20 atoms in the cell): 42 s on one H100 and 20 CPU cores, both shared with up to five other calculations.
